# Local structure and the atoms' vibrations: Cs16ScGaFeCoH28, polymorph S57

The nominal charges in Cs16ScGaFeCoH28 are Cs +1, Sc +3, Ga +3, Fe +3, Co +3 and H -1.

Local structure and the atoms' vibrations of polymorph S57: near contacts, from the learned potential's harmonic phonons
| Pair | Contacts in the primitive cell | Mean length (Å) | Static variance (Å²) | Thermal σ² at 20 K (Å²) | At 300 K | Range of lengths (Å) | Range of σ² at 300 K |
| --- | --- | --- | --- | --- | --- | --- | --- |
| Sc–H | 8 | 2.111 | 0.0062 | 0.0194 | 0.0214 | 2.005 to 2.279 | 0.0162 to 0.0321 |
| Fe–H | 6 | 1.611 | 0.0007 | 0.0109 | 0.0110 | 1.563 to 1.640 | 0.0099 to 0.0116 |
| Co–H | 6 | 1.578 | 0.0002 | 0.0110 | 0.0111 | 1.555 to 1.596 | 0.0103 to 0.0118 |
| Ga–H | 4 | 1.591 | 0.0001 | 0.0094 | 0.0095 | 1.578 to 1.603 | 0.0091 to 0.0098 |
| Cs–H | 115 | 3.080 | 0.0217 | 0.0298 | 0.0533 | 2.805 to 3.421 | 0.0277 to 0.1221 |
| Cs–Fe from 3.45 Å | 5 | 3.646 | 0.0111 | 0.0039 | 0.0188 | 3.452 to 3.755 | 0.0145 to 0.0226 |
| Cs–Fe from 3.98 Å | 1 | 3.979 | 0.0000 | 0.0047 | 0.0292 | 3.979 to 3.979 | 0.0292 to 0.0292 |
| Cs–Ga from 3.40 Å | 1 | 3.403 | 0.0000 | 0.0034 | 0.0147 | 3.403 to 3.403 | 0.0147 to 0.0147 |
| Cs–Ga from 3.68 Å | 4 | 3.719 | 0.0007 | 0.0044 | 0.0251 | 3.680 to 3.755 | 0.0211 to 0.0303 |

The atoms' vibrations in S57, where β is the reduced partition function ratio for a nominal isotope one unit heavier than the element's mean mass
| Element | Kinetic energy at 300 K (meV) | Mean force constant (N/m) | 1000 ln β per mass unit at 300 K | At 600 K |
| --- | --- | --- | --- | --- |
| H | 83.75 | 53 | 866.32 | 277.57 |
| Sc | 43.41 | 188 | 3.90 | 1.07 |
| Fe | 44.90 | 389 | 4.17 | 1.31 |
| Co | 44.80 | 399 | 3.89 | 1.22 |
| Ga | 42.20 | 287 | 1.87 | 0.60 |
| Cs | 39.06 | 31 | 0.08 | 0.02 |

Limits and warnings
The motion is harmonic, so the peaks are symmetric. These values have no error bar of their own.
The potential has no spins, so magnetic order, its heat capacity and its coupling to the lattice are left out.
In S57 44% of the rms force at 300 K isn't harmonic, so its values at that temperature and above are rough.
For Cs in S57 44% of the rms force isn't harmonic at 100 K, so that element's motion is rough from there.
No separate long-range electric term is added to the phonons, so the splitting of longitudinal from transverse optical modes is missing at Γ and rough near it.
The Cs–H shell has no clear end, as the next distance after 3.421 Å is 3.529 Å.
No G(r) is given for neutrons, since the mean scattering length that divides it is near zero or isn't tabulated.
Hydrogen's ln β is rough, since it is first order in a mass that doubles.

Wall time and hardware
The phonons, the pair distributions and the neutron spectra together, in the learned potential, for S57 (48 atoms in the cell): 23 s on one H100 and 20 CPU cores, both shared with up to five other calculations.
